# Excerpts of the DFT runs: RbXeF3

Calculated with VASP (r²SCAN+rVV10).

The nominal charges in RbXeF3 are Rb +1, Xe +2 and F -1.

VASP, the last line of OSZICAR for every state that had DFT:
polymorph S2, state S2, 20 atoms: 1 F= -.22112652E+03 E0= -.22112652E+03  d E =-.525393E-19
    E0 / atoms = -221.12652 / 20 = -11.05633 eV
polymorph S1, state S1, 20 atoms: 1 F= -.22098999E+03 E0= -.22098999E+03  d E =-.984227E-30
    E0 / atoms = -220.98999 / 20 = -11.04950 eV
polymorph S3, state S3, 20 atoms: 1 F= -.22098687E+03 E0= -.22098687E+03  d E =-.124622E-24
    E0 / atoms = -220.98687 / 20 = -11.04934 eV
polymorph S5, state S5, 20 atoms: 1 F= -.22095662E+03 E0= -.22095662E+03  d E =-.634463E-31
    E0 / atoms = -220.95662 / 20 = -11.04783 eV
polymorph S6, state S6, 60 atoms: 1 F= -.66277309E+03 E0= -.66277309E+03  d E =-.446258E-16
    E0 / atoms = -662.77309 / 60 = -11.04622 eV
polymorph S7, state S7, 60 atoms: 1 F= -.66268098E+03 E0= -.66268098E+03  d E =-.241670E-22
    E0 / atoms = -662.68098 / 60 = -11.04468 eV
polymorph S8, state S8, 20 atoms: 1 F= -.22084537E+03 E0= -.22084537E+03  d E =-.948718E-14
    E0 / atoms = -220.84537 / 20 = -11.04227 eV
polymorph S11, state S10, 10 atoms: 1 F= -.11040836E+03 E0= -.11040836E+03  d E =-.248620E-24
    E0 / atoms = -110.40836 / 10 = -11.04084 eV
polymorph S11, state S9, 10 atoms: 1 F= -.11040824E+03 E0= -.11040824E+03  d E =-.143452E-24
    E0 / atoms = -110.40824 / 10 = -11.04082 eV
polymorph S11, state S11, 10 atoms: 1 F= -.11040818E+03 E0= -.11040818E+03  d E =-.120461E-21
    E0 / atoms = -110.40818 / 10 = -11.04082 eV
polymorph S20, state S20, 20 atoms: 1 F= -.22074586E+03 E0= -.22074586E+03  d E =-.372265E-13
    E0 / atoms = -220.74586 / 20 = -11.03729 eV
polymorph S37, state S37, 10 atoms: 1 F= -.11036957E+03 E0= -.11036957E+03  d E =-.468331E-12
    E0 / atoms = -110.36957 / 10 = -11.03696 eV
polymorph S37, state S45, 20 atoms: 1 F= -.22070748E+03 E0= -.22070748E+03  d E =-.136621E-20
    E0 / atoms = -220.70748 / 20 = -11.03537 eV
polymorph S52, state S52, 30 atoms: 1 F= -.33103295E+03 E0= -.33103295E+03  d E =-.236557E-19
    E0 / atoms = -331.03295 / 30 = -11.03443 eV
polymorph S49, state S49, 10 atoms: 1 F= -.11034244E+03 E0= -.11034244E+03  d E =-.898348E-18
    E0 / atoms = -110.34244 / 10 = -11.03424 eV
The same for the competing phases that are in no reaction up to 1200 K:
FRb (a lone molecule), 2 atoms: 1 F= -.22124739E+02 E0= -.22124739E+02  d E =-.128189E-21
    E0 / atoms = -22.12474 / 2 = -11.06237 eV

VASP's OSZICAR for state S2:
       N       E                     dE             d eps       ncg     rms          rms(c)
DAV:   1    -0.221326532770E+03   -0.22133E+03   -0.41168E+00  7456   0.184E+01    0.290E+00
DAV:   2    -0.221212988867E+03    0.11354E+00   -0.12088E+00  7768   0.752E+00    0.768E+00
DAV:   3    -0.221206533193E+03    0.64557E-02   -0.75465E-02  8688   0.163E+00    0.432E+00
DAV:   4    -0.221175918696E+03    0.30614E-01   -0.33786E-02  8696   0.117E+00    0.188E+00
DAV:   5    -0.221137118338E+03    0.38800E-01   -0.57451E-02  8288   0.150E+00    0.223E+00
DAV:   6    -0.221134277198E+03    0.28411E-02   -0.15731E-02  7600   0.682E-01    0.237E+00
DAV:   7    -0.221128717673E+03    0.55595E-02   -0.42578E-03  7792   0.468E-01    0.764E-01
DAV:   8    -0.221127027364E+03    0.16903E-02   -0.32501E-03  8168   0.412E-01    0.362E-01
DAV:   9    -0.221126593391E+03    0.43397E-03   -0.16511E-03  8696   0.339E-01    0.103E-01
DAV:  10    -0.221126496947E+03    0.96444E-04   -0.45949E-04  8248   0.163E-01    0.199E-01
DAV:  11    -0.221126521369E+03   -0.24422E-04   -0.23885E-04  8008   0.819E-02    0.224E-01
DAV:  12    -0.221126523276E+03   -0.19068E-05   -0.51236E-05  6792   0.804E-02
   1 F= -.22112652E+03 E0= -.22112652E+03  d E =-.525393E-19

VASP's OUTCAR for state S2, positions and forces, with the atoms in the order F F F F F F F F F F F F Rb Rb Rb Rb Xe Xe Xe Xe:
 POSITION                                       TOTAL-FORCE (eV/Angst)
 -----------------------------------------------------------------------------------
      0.00000      4.86307      6.58407        -0.000000      0.004469      0.001662
      1.95222      5.46262      4.40958        -0.000000     -0.002868     -0.002278
      0.00000      5.15179     13.73257         0.000000     -0.000587      0.000808
      0.00000      4.85620     10.92808        -0.000000      0.002868      0.002278
      0.00000      2.02302     10.92808         0.000000     -0.002868      0.002278
      0.00000      1.72742     13.73257         0.000000      0.000587      0.000808
      0.00000      2.01615      6.58407         0.000000     -0.004469      0.001662
      1.95222      1.41659      4.40958         0.000000      0.002868     -0.002278
      1.95222      5.45575      8.75360         0.000000     -0.004469     -0.001662
      1.95222      5.16703      1.60510        -0.000000      0.000587     -0.000808
      1.95222      1.71218      1.60510        -0.000000     -0.000587     -0.000808
      1.95222      1.42346      8.75360        -0.000000      0.004469     -0.001662
      1.95222      3.43961     12.75014         0.000000      0.000000      0.000448
      1.95222      0.00000     14.68870         0.000000      0.000000      0.002531
      0.00000      3.43961      0.64897         0.000000      0.000000     -0.002531
      0.00000      0.00000      2.58753         0.000000      0.000000     -0.000448
      0.00000      0.00000      6.60127         0.000000      0.000000      0.003289
      1.95222      3.43961      4.28366         0.000000      0.000000      0.008755
      0.00000      0.00000     11.05400         0.000000      0.000000     -0.008755
      1.95222      3.43961      8.73640         0.000000      0.000000     -0.003289
 -----------------------------------------------------------------------------------
    total drift:                                0.000000      0.000000      0.000000
